# Local structure and the atoms' vibrations: Na4MnSiPt2Pb4CSeF36, polymorph S72

The nominal charges in Na4MnSiPt2Pb4CSeF36 are Na +1, Mn +4, Si +4, Pt +4, Pb +2, C +4, Se +4 and F -1.

Local structure and the atoms' vibrations of polymorph S72: near contacts, from the learned potential's harmonic phonons
| Pair | Contacts in the primitive cell | Mean length (Å) | Static variance (Å²) | Thermal σ² at 20 K (Å²) | At 300 K | Range of lengths (Å) | Range of σ² at 300 K |
| --- | --- | --- | --- | --- | --- | --- | --- |
| C–F | 4 | 1.316 | 0.0001 | 0.0019 | 0.0020 | 1.305 to 1.329 | 0.0019 to 0.0021 |
| Na–F | 24 | 2.311 | 0.0096 | 0.0069 | 0.0184 | 2.163 to 2.504 | 0.0091 to 0.0348 |
| Si–F | 6 | 1.687 | 0.0007 | 0.0023 | 0.0026 | 1.652 to 1.717 | 0.0021 to 0.0031 |
| Mn–F | 6 | 1.805 | 0.0004 | 0.0020 | 0.0024 | 1.780 to 1.837 | 0.0021 to 0.0028 |
| Se–F | 5 | 1.843 | 0.0215 | 0.0029 | 0.0078 | 1.689 to 2.077 | 0.0017 to 0.0252 |
| Pt–F | 12 | 1.933 | 0.0005 | 0.0017 | 0.0020 | 1.904 to 1.965 | 0.0017 to 0.0022 |
| Pb–F | 35 | 2.622 | 0.0419 | 0.0054 | 0.0217 | 2.254 to 3.042 | 0.0066 to 0.0738 |

The atoms' vibrations in S72, where β is the reduced partition function ratio for a nominal isotope one unit heavier than the element's mean mass
| Element | Kinetic energy at 300 K (meV) | Mean force constant (N/m) | 1000 ln β per mass unit at 300 K | At 600 K |
| --- | --- | --- | --- | --- |
| C | 104.29 | 934 | 194.76 | 63.67 |
| F | 48.61 | 168 | 19.02 | 5.19 |
| Na | 41.71 | 55 | 4.73 | 1.20 |
| Si | 63.57 | 656 | 32.97 | 9.33 |
| Mn | 52.70 | 686 | 9.63 | 2.63 |
| Se | 46.81 | 563 | 3.89 | 1.05 |
| Pt | 44.16 | 922 | 1.06 | 0.29 |
| Pb | 39.40 | 104 | 0.12 | 0.03 |

Limits and warnings
The motion is harmonic, so the peaks are symmetric. These values have no error bar of their own.
With the force constants interpolated between the supercell's own wave vectors, S72 has imaginary modes down to 0.22i THz, which are left out of any sum that meets them. At q = (0, 1/8, 1/8) in the conventional cell's reciprocal axes, interpolation gives 0.22i THz, and a supercell that holds that wave vector gives 0.23 THz. So that mode is an artefact of the interpolation.
The potential has no spins, so magnetic order, its heat capacity and its coupling to the lattice are left out.
In S72 45% of the rms force at 300 K isn't harmonic, so its values at that temperature and above are rough.
No separate long-range electric term is added to the phonons, so the splitting of longitudinal from transverse optical modes is missing at Γ and rough near it.

Wall time and hardware
The phonons, the pair distributions and the neutron spectra together, in the learned potential, for S72 (50 atoms in the cell): 85 s on one H100 and 20 CPU cores, both shared with up to five other calculations.
